# A shear to the peak of the stress for F1-1: RbMg2Tl4HgI10

Its self-consistent runs, the preliminary ones and those for corrections included. Energies and band edges depend on the cutoff and k-points, and different programs and functionals share no zero. A gap that is reported also takes in k-points off these meshes
| Program | Functional | Cutoff (eV) | Cell | Å³/atom | k-points | Energy (eV) | Band edges on its mesh (eV) | Pressure (GPa) | Largest force (eV/Å) |
| --- | --- | --- | --- | --- | --- | --- | --- | --- | --- |
| Our DFT code | r2scan+rvv10 | 500 | Rb2Tl8Mg4Hg2I20 | 38.519 | 6 | −284101.53074 | 4.6531 7.0855 | −0.000 | 0.0015 |
| Our DFT code | r2scan+rvv10 | 500 | Rb2Tl8Mg4Hg2I20 | 38.519 | 15 | −284101.53538 | 4.6489 7.1018 | −0.003 | 0.0018 |
| Our DFT code | r2scan+rvv10 | 500 | Rb2Tl8Mg4Hg2I20 | 38.519 | 8 | −284101.53101 | 4.6818 7.0759 | 0.013 | 0.0012 |
| Our DFT code | r2scan+rvv10 | 500 | Rb2Tl8Mg4Hg2I20 | 38.904 | 8 | −284101.51654 | 4.5569 6.9706 | −0.154 | 0.0010 |
| Our DFT code | r2scan+rvv10 | 500 | Rb2Tl8Mg4Hg2I20 | 38.904 | 8 | −284101.52269 | 4.5502 6.9741 | −0.132 | 0.0007 |
| Our DFT code | r2scan+rvv10 | 500 | Rb2Tl8Mg4Hg2I20 | 38.904 | 8 | −284101.52046 | 4.5531 6.9727 | −0.146 | 0.0006 |
| Our DFT code | r2scan+rvv10 | 500 | Rb2Tl8Mg4Hg2I20 | 38.555 | 8 | −284101.53121 | 4.6691 7.0669 | −0.000 | 0.0019 |
| Our DFT code | r2scan+rvv10 | 500 | Rb2Tl8Mg4Hg2I20 | 38.662 | 8 | −284101.48116 | 4.6254 6.9984 | 0.014 | 0.0004 |
| Our DFT code | r2scan+rvv10 | 500 | Rb2Tl8Mg4Hg2I20 | 38.695 | 8 | −284101.48130 | 4.6144 6.9895 | −0.000 | 0.0012 |
| Our DFT code | r2scan+rvv10 | 500 | Rb2Tl8Mg4Hg2I20 | 38.882 | 8 | −284101.33160 | 4.5566 6.8631 | 0.016 | 0.0009 |
| Our DFT code | r2scan+rvv10 | 500 | Rb2Tl8Mg4Hg2I20 | 38.920 | 8 | −284101.33214 | 4.5452 6.8547 | 0.001 | 0.0015 |
| Our DFT code | r2scan+rvv10 | 500 | Rb2Tl8Mg4Hg2I20 | 39.144 | 8 | −284101.10078 | 4.4907 6.7075 | 0.019 | 0.0007 |
| Our DFT code | r2scan+rvv10 | 500 | Rb2Tl8Mg4Hg2I20 | 39.191 | 8 | −284101.10245 | 4.4768 6.6980 | −0.000 | 0.0007 |
| Our DFT code | r2scan+rvv10 | 500 | Rb2Tl8Mg4Hg2I20 | 39.464 | 8 | −284100.80612 | 4.3870 6.5619 | 0.018 | 0.0010 |
| Our DFT code | r2scan+rvv10 | 500 | Rb2Tl8Mg4Hg2I20 | 39.504 | 8 | −284100.80833 | 4.3766 6.5519 | −0.000 | 0.0008 |
| Our DFT code | r2scan+rvv10 | 500 | Rb2Tl8Mg4Hg2I20 | 39.818 | 8 | −284100.45969 | 4.3244 6.4557 | 0.025 | 0.0013 |
| Our DFT code | r2scan+rvv10 | 500 | Rb2Tl8Mg4Hg2I20 | 39.865 | 8 | −284100.46373 | 4.3090 6.4328 | −0.004 | 0.0008 |
| Our DFT code | r2scan+rvv10 | 500 | Rb2Tl8Mg4Hg2I20 | 39.851 | 8 | −284100.46320 | 4.3130 6.4327 | −0.002 | 0.0013 |
| Our DFT code | r2scan+rvv10 | 500 | Rb2Tl8Mg4Hg2I20 | 40.197 | 8 | −284100.07261 | 4.3008 6.3863 | 0.045 | 0.0012 |
| Our DFT code | r2scan+rvv10 | 500 | Rb2Tl8Mg4Hg2I20 | 40.261 | 8 | −284100.07455 | 4.2767 6.3598 | 0.014 | 0.0005 |
| Our DFT code | r2scan+rvv10 | 500 | Rb2Tl8Mg4Hg2I20 | 40.291 | 8 | −284100.07460 | 4.2663 6.3492 | 0.002 | 0.0004 |
| Our DFT code | r2scan+rvv10 | 500 | Rb2Tl8Mg4Hg2I20 | 40.727 | 8 | −284099.67429 | 4.2411 6.3187 | 0.087 | 0.0005 |
| Our DFT code | r2scan+rvv10 | 500 | Rb2Tl8Mg4Hg2I20 | 40.952 | 8 | −284099.67915 | 4.1691 6.2466 | 0.020 | 0.0015 |
| Our DFT code | r2scan+rvv10 | 500 | Rb2Tl8Mg4Hg2I20 | 41.025 | 8 | −284099.67720 | 4.1466 6.2260 | 0.002 | 0.0006 |
| Our DFT code | r2scan+rvv10 | 500 | Rb2Tl8Mg4Hg2I20 | 40.072 | 8 | −284100.27353 | 4.2910 6.3811 | −0.008 | 0.0014 |
| Our DFT code | r2scan+rvv10 | 500 | Rb2Tl8Mg4Hg2I20 | 40.059 | 8 | −284100.27356 | 4.2954 6.3859 | −0.003 | 0.0010 |
| Our DFT code | r2scan+rvv10 | 500 | Rb2Tl8Mg4Hg2I20 | 40.661 | 8 | −284099.86685 | 4.1917 6.2814 | −0.026 | 0.0007 |
| Our DFT code | r2scan+rvv10 | 500 | Rb2Tl8Mg4Hg2I20 | 40.593 | 8 | −284099.86913 | 4.2145 6.3029 | −0.003 | 0.0010 |
| Our DFT code | r2scan+rvv10 | 500 | Rb2Tl8Mg4Hg2I20 | 40.743 | 8 | −284099.76877 | 4.1979 6.2842 | 0.009 | 0.0006 |
| Our DFT code | r2scan+rvv10 | 500 | Rb2Tl8Mg4Hg2I20 | 40.770 | 8 | −284099.76835 | 4.1895 6.2758 | 0.001 | 0.0008 |
